# More states and competing phases in DFT: Pd2SCl6

DFT here is VASP in r²SCAN+rVV10.

S48, as DFT relaxed it:
P1; a 3.830, b 6.440, c 17.202, α 84.5, β 89.7, γ 89.6
Pd 0.519 0.422 0.844
Pd 0.012 0.102 0.151
Pd 0.019 0.921 0.844
Pd 0.511 0.601 0.151
S 0.630 0.219 0.453
S 0.131 0.799 0.543
Cl 0.287 0.982 0.626
Cl 0.254 0.155 0.923
Cl 0.761 0.371 0.072
Cl 0.787 0.685 0.765
Cl 0.262 0.831 0.231
Cl 0.759 0.189 0.764
Cl 0.257 0.334 0.230
Cl 0.280 0.656 0.923
Cl 0.766 0.872 0.072
Cl 0.767 0.507 0.405
Cl 0.274 0.510 0.589
Cl 0.796 0.031 0.372
Pd has 4 Cl at 2.31–2.32 Å; S–Cl contacts of 2.02–2.03 Å.

The relaxation of S48 on the coarser k-mesh, printed by the script:
step   energy/eV  volume/Å³  force/(eV/Å)  pressure/GPa  cycles
   1  -178.44909     420.73        0.1624         0.857      10
   2  -178.44491    429.189        0.1604         0.547      14
   3  -178.46934    422.886        0.0343         0.065      11
   4  -178.47007    422.267        0.0178         0.105      12

VASP's OSZICAR for S48, on the final 6×4×2 k-mesh:
       N       E                     dE             d eps       ncg     rms          rms(c)
DAV:   1    -0.181108792573E+03   -0.18111E+03   -0.15316E+01  9472   0.178E+01    0.133E+01
DAV:   2    -0.197872445351E+03   -0.16764E+02   -0.25998E+02 10152   0.620E+01    0.321E+01
DAV:   3    -0.178935944712E+03    0.18937E+02   -0.14711E+02  9120   0.341E+01    0.138E+01
DAV:   4    -0.178732675897E+03    0.20327E+00   -0.33397E+01  9224   0.219E+01    0.510E+00
DAV:   5    -0.178663491746E+03    0.69184E-01   -0.12770E+00  8536   0.691E+00    0.381E+00
DAV:   6    -0.178606575569E+03    0.56916E-01   -0.21617E-01  9688   0.220E+00    0.283E+00
DAV:   7    -0.178557030318E+03    0.49545E-01   -0.32660E-02  9472   0.119E+00    0.197E+00
DAV:   8    -0.178505100060E+03    0.51930E-01   -0.11783E-01  9400   0.223E+00    0.758E-01
DAV:   9    -0.178502339449E+03    0.27606E-02   -0.45429E-02  9696   0.105E+00    0.671E-01
DAV:  10    -0.178491167689E+03    0.11172E-01   -0.65814E-03 10168   0.834E-01    0.435E-01
DAV:  11    -0.178480831574E+03    0.10336E-01   -0.65365E-03 10712   0.902E-01    0.232E-01
DAV:  12    -0.178475986909E+03    0.48447E-02   -0.65312E-03 10464   0.608E-01    0.179E-01
DAV:  13    -0.178474709008E+03    0.12779E-02   -0.32406E-03  9048   0.274E-01    0.167E-01
DAV:  14    -0.178474370992E+03    0.33802E-03   -0.35450E-04  8144   0.984E-02    0.161E-01
DAV:  15    -0.178472963433E+03    0.14076E-02   -0.27111E-04 10088   0.230E-01    0.123E-01
DAV:  16    -0.178470060551E+03    0.29029E-02   -0.48278E-03 10136   0.103E+00    0.138E-01
DAV:  17    -0.178470390026E+03   -0.32948E-03   -0.39494E-03  7992   0.187E-01    0.709E-02
DAV:  18    -0.178470403302E+03   -0.13276E-04   -0.21031E-04  9008   0.705E-02    0.691E-02
DAV:  19    -0.178470401677E+03    0.16252E-05   -0.76857E-06  4472   0.224E-02
   1 F= -.17847040E+03 E0= -.17847040E+03  d E =-.111340E-10

S65, as DFT relaxed it:
P1; a 3.817, b 12.865, c 17.943, α 105.3, β 91.1, γ 90.6
Pd 0.274 0.633 0.668
Pd 0.729 0.640 0.362
Pd 0.242 0.390 0.362
Pd 0.761 0.383 0.667
Pd 0.256 0.131 0.663
Pd 0.738 0.138 0.358
Pd 0.224 0.888 0.358
Pd 0.769 0.881 0.664
S 0.514 0.419 0.052
S 0.876 0.592 0.968
S 0.622 0.928 0.057
S 0.987 0.101 0.973
Cl 0.014 0.727 0.588
Cl 0.539 0.539 0.746
Cl 0.021 0.477 0.589
Cl 0.532 0.788 0.746
Cl 0.000 0.234 0.281
Cl 0.488 0.546 0.442
Cl 0.969 0.485 0.286
Cl 0.516 0.293 0.439
Cl 0.381 0.549 0.136
Cl 0.992 0.715 0.921
Cl 0.694 0.317 0.113
Cl 0.043 0.461 0.888
Cl 0.983 0.227 0.587
Cl 0.529 0.036 0.739
Cl 0.010 0.975 0.583
Cl 0.499 0.287 0.745
Cl 0.967 0.732 0.279
Cl 0.477 0.044 0.436
Cl 0.959 0.982 0.279
Cl 0.485 0.794 0.437
Cl 0.455 0.059 0.137
Cl 0.809 0.203 0.912
Cl 0.503 0.806 0.105
Cl 0.116 0.970 0.889
Pd has 4 Cl at 2.30–2.32 Å; S–Cl contacts of 2.02–2.03 Å.

The relaxation of S65 on the coarser k-mesh, printed by the script:
step   energy/eV  volume/Å³  force/(eV/Å)  pressure/GPa  cycles
   1  -356.77192    846.913        0.1823         0.877       9
   2  -356.76375    863.941        0.1777         0.559      15
   3  -356.81927    850.158        0.0542         0.068      12
   4  -356.82128    849.673         0.027          0.09      12

VASP's OSZICAR for S65, on the final 6×2×2 k-mesh:
       N       E                     dE             d eps       ncg     rms          rms(c)
DAV:   1    -0.357610549198E+03   -0.35761E+03   -0.71023E+00  9200   0.129E+01    0.729E+00
DAV:   2    -0.357798790423E+03   -0.18824E+00   -0.11448E+01 10952   0.175E+01    0.558E+00
DAV:   3    -0.357189900244E+03    0.60889E+00   -0.14322E+00  9544   0.843E+00    0.317E+00
DAV:   4    -0.356991787584E+03    0.19811E+00   -0.40800E-01 11000   0.282E+00    0.201E+00
DAV:   5    -0.356906342478E+03    0.85445E-01   -0.19429E-01 10728   0.162E+00    0.107E+00
DAV:   6    -0.356878198148E+03    0.28144E-01   -0.11278E-01 11064   0.163E+00    0.486E-01
DAV:   7    -0.356877272100E+03    0.92605E-03   -0.39679E-02  9128   0.670E-01    0.481E-01
DAV:   8    -0.356874944205E+03    0.23279E-02   -0.28614E-03 10400   0.287E-01    0.316E-01
DAV:   9    -0.356871527077E+03    0.34171E-02   -0.30001E-03 10192   0.340E-01    0.938E-02
DAV:  10    -0.356871395478E+03    0.13160E-03   -0.28317E-03 10024   0.156E-01    0.630E-02
DAV:  11    -0.356871284175E+03    0.11130E-03   -0.40351E-04 10024   0.748E-02    0.459E-02
DAV:  12    -0.356871248320E+03    0.35855E-04   -0.18714E-04  9864   0.644E-02    0.199E-02
DAV:  13    -0.356871252052E+03   -0.37325E-05   -0.12989E-04  7968   0.345E-02    0.127E-02
DAV:  14    -0.356871253088E+03   -0.10354E-05   -0.89445E-06  4424   0.149E-02
   1 F= -.35687125E+03 E0= -.35687125E+03  d E =-.399826E-30

S80, as DFT relaxed it:
P1; a 3.846, b 6.431, c 17.273, α 84.4, β 88.4, γ 89.5
Pd 0.521 0.412 0.847
Pd 0.985 0.096 0.153
Pd 0.020 0.912 0.847
Pd 0.484 0.596 0.153
S 0.812 0.206 0.458
S 0.196 0.801 0.541
Cl 0.325 0.973 0.627
Cl 0.249 0.145 0.925
Cl 0.732 0.362 0.074
Cl 0.795 0.676 0.769
Cl 0.235 0.828 0.233
Cl 0.769 0.180 0.767
Cl 0.210 0.332 0.231
Cl 0.273 0.646 0.926
Cl 0.755 0.863 0.075
Cl 0.785 0.503 0.407
Cl 0.215 0.504 0.592
Cl 0.682 0.034 0.372
Pd has 4 Cl at 2.31–2.32 Å; S–Cl contacts of 2.02–2.03 Å.

The relaxation of S80 on the coarser k-mesh, printed by the script:
step   energy/eV  volume/Å³  force/(eV/Å)  pressure/GPa  cycles
   1  -178.38885    423.725        0.1741         0.867      21
   2  -178.38356    432.244        0.1687         0.544      15
   3  -178.41097    424.937        0.1157         0.028      12
   4     -178.41    424.593        0.0785         0.043      13
   5  -178.41323    425.101        0.0329         0.113      11
   6  -178.41332    425.227        0.0753         0.111      11
   7  -178.41406    425.012        0.0061         0.106      13

VASP's OSZICAR for S80, on the final 6×4×2 k-mesh:
       N       E                     dE             d eps       ncg     rms          rms(c)
DAV:   1    -0.178903213854E+03   -0.17890E+03   -0.80497E+00  8960   0.145E+01    0.630E+00
DAV:   2    -0.178992209789E+03   -0.88996E-01   -0.34831E+01  9536   0.290E+01    0.447E+00
DAV:   3    -0.178589433873E+03    0.40278E+00   -0.10507E+00  8146   0.962E+00    0.235E+00
DAV:   4    -0.178492154651E+03    0.97279E-01   -0.25326E-01  9992   0.367E+00    0.148E+00
DAV:   5    -0.178443848290E+03    0.48306E-01   -0.83201E-02  9984   0.193E+00    0.857E-01
DAV:   6    -0.178417198831E+03    0.26649E-01   -0.60731E-02  9968   0.233E+00    0.313E-01
DAV:   7    -0.178417077899E+03    0.12093E-03   -0.43501E-02  8597   0.941E-01    0.343E-01
DAV:   8    -0.178416928125E+03    0.14977E-03   -0.37686E-03  9504   0.310E-01    0.340E-01
DAV:   9    -0.178416653192E+03    0.27493E-03   -0.18119E-04  9002   0.755E-02    0.306E-01
DAV:  10    -0.178414560978E+03    0.20922E-02   -0.55488E-03  8448   0.502E-01    0.284E-01
DAV:  11    -0.178414434009E+03    0.12697E-03   -0.13194E-03  8579   0.161E-01    0.216E-01
DAV:  12    -0.178414447359E+03   -0.13350E-04   -0.14364E-04  7920   0.540E-02    0.204E-01
DAV:  13    -0.178414453878E+03   -0.65192E-05   -0.37710E-06  4358   0.141E-02    0.205E-01
DAV:  14    -0.178414484682E+03   -0.30804E-04   -0.26620E-05  6488   0.243E-02    0.234E-01
DAV:  15    -0.178415203946E+03   -0.71926E-03   -0.12181E-03  7376   0.116E-01    0.522E-01
DAV:  16    -0.178415072534E+03    0.13141E-03   -0.14331E-04  7384   0.567E-02    0.493E-01
DAV:  17    -0.178415088252E+03   -0.15718E-04   -0.46081E-06  4445   0.158E-02    0.499E-01
DAV:  18    -0.178415523865E+03   -0.43561E-03   -0.16549E-04  6600   0.448E-02    0.609E-01
DAV:  19    -0.178416000849E+03   -0.47698E-03   -0.24742E-04  7826   0.495E-02    0.731E-01
DAV:  20    -0.178416365389E+03   -0.36454E-03   -0.78439E-05  7304   0.318E-02    0.818E-01
DAV:  21    -0.178417002202E+03   -0.63681E-03   -0.15757E-04  7400   0.417E-02    0.932E-01
DAV:  22    -0.178416374328E+03    0.62787E-03   -0.12611E-04  6424   0.441E-02    0.832E-01
DAV:  23    -0.178415592440E+03    0.78189E-03   -0.43960E-04  7928   0.717E-02    0.658E-01
DAV:  24    -0.178414605387E+03    0.98705E-03   -0.11559E-03  7680   0.114E-01    0.332E-01
DAV:  25    -0.178414359504E+03    0.24588E-03   -0.66670E-04  8720   0.865E-02    0.145E-01
DAV:  26    -0.178414330825E+03    0.28679E-04   -0.28461E-05  6248   0.256E-02    0.124E-01
DAV:  27    -0.178414301427E+03    0.29398E-04   -0.84100E-05  7744   0.358E-02    0.101E-01
DAV:  28    -0.178414290579E+03    0.10847E-04   -0.59587E-06  4272   0.318E-02    0.968E-02
DAV:  29    -0.178414296468E+03   -0.58889E-05   -0.11478E-04  6960   0.355E-02    0.115E-01
DAV:  30    -0.178414297227E+03   -0.75864E-06   -0.13689E-05  5000   0.196E-02
   1 F= -.17841430E+03 E0= -.17841430E+03  d E =-.175944E-12

S9, as DFT relaxed it:
P1; a 7.874, b 11.719, c 15.890, α 106.0, β 99.8, γ 94.2
Pd 0.671 0.418 0.286
Pd 0.320 0.906 0.382
Pd 0.989 0.836 0.169
Pd 0.991 0.004 0.002
Pd 0.664 0.091 0.620
Pd 0.364 0.581 0.703
Pd 0.995 0.494 0.499
Pd 0.991 0.662 0.333
Pd 0.656 0.760 0.956
Pd 0.323 0.246 0.044
Pd 0.995 0.167 0.832
Pd 0.017 0.333 0.670
S 0.597 0.926 0.371
S 0.394 0.398 0.297
S 0.569 0.610 0.629
S 0.388 0.075 0.633
S 0.600 0.267 0.033
S 0.380 0.740 0.965
Cl 0.342 0.286 0.369
Cl 0.436 0.170 0.159
Cl 0.386 0.561 0.387
Cl 0.600 0.761 0.283
Cl 0.137 0.353 0.550
Cl 0.869 0.988 0.122
Cl 0.547 0.162 0.505
Cl 0.646 0.033 0.295
Cl 0.039 0.867 0.406
Cl 0.796 0.340 0.398
Cl 0.950 0.459 0.259
Cl 0.209 0.978 0.264
Cl 0.335 0.969 0.709
Cl 0.437 0.832 0.498
Cl 0.396 0.242 0.720
Cl 0.620 0.438 0.584
Cl 0.116 0.018 0.883
Cl 0.861 0.638 0.449
Cl 0.534 0.839 0.844
Cl 0.794 0.695 0.708
Cl 0.119 0.528 0.758
Cl 0.777 0.022 0.739
Cl 0.942 0.131 0.592
Cl 0.183 0.651 0.600
Cl 0.330 0.618 0.029
Cl 0.543 0.517 0.806
Cl 0.375 0.898 0.059
Cl 0.603 0.102 0.946
Cl 0.114 0.685 0.215
Cl 0.875 0.315 0.782
Cl 0.552 0.498 0.175
Cl 0.645 0.376 0.959
Cl 0.041 0.210 0.070
Cl 0.769 0.693 0.076
Cl 0.940 0.799 0.934
Cl 0.213 0.313 0.924
Pd has 4 S/Cl at 2.21–2.36 Å; S–Cl contacts of 2.00–2.06 Å.

The relaxation of S9 on the coarser k-mesh, printed by the script:
step   energy/eV  volume/Å³  force/(eV/Å)  pressure/GPa  cycles
   1  -536.27263   1370.867        0.3873         0.943       9
   2  -536.26375   1398.455        0.3862         0.703      13
   3  -536.38708   1373.892        0.0519         0.065      12
   4  -536.38967   1373.043        0.0245         0.123      12
   5  -536.39064   1377.531        0.0101         0.106      11

VASP's OSZICAR for S9, on the final 3×2×2 k-mesh:
       N       E                     dE             d eps       ncg     rms          rms(c)
DAV:   1    -0.536381587346E+03   -0.53638E+03   -0.10917E+01  5570   0.103E+01    0.514E+00
DAV:   2    -0.536379463680E+03    0.21237E-02   -0.64891E-01  8740   0.445E+00    0.350E+00
DAV:   3    -0.536387841366E+03   -0.83777E-02   -0.11092E-01  7890   0.238E+00    0.148E+00
DAV:   4    -0.536390159976E+03   -0.23186E-02   -0.25505E-02  8090   0.114E+00    0.330E-01
DAV:   5    -0.536390196561E+03   -0.36586E-04   -0.47666E-03  7650   0.358E-01    0.192E-01
DAV:   6    -0.536390218828E+03   -0.22267E-04   -0.87483E-04  7830   0.116E-01    0.962E-02
DAV:   7    -0.536390220951E+03   -0.21227E-05   -0.15866E-04  7030   0.592E-02
   1 F= -.53639022E+03 E0= -.53639022E+03  d E =-.623476E-19

S10, as DFT relaxed it:
P1; a 8.174, b 8.791, c 18.900, α 100.9, β 91.5, γ 98.0
Pd 0.000 0.500 0.667
Pd 0.543 0.721 0.996
Pd 0.377 0.324 0.671
Pd 0.961 0.524 0.833
Pd 0.088 0.448 0.334
Pd 0.623 0.676 0.663
Pd 0.456 0.278 0.337
Pd 0.039 0.476 0.501
Pd 0.912 0.552 0.999
Pd 0.700 0.631 0.327
Pd 0.299 0.369 0.006
Pd 0.000 0.500 0.167
S 0.346 0.196 0.760
S 0.574 0.848 0.906
S 0.426 0.151 0.427
S 0.655 0.805 0.574
S 0.270 0.240 0.095
S 0.729 0.759 0.238
Cl 0.797 0.847 0.746
Cl 0.125 0.197 0.922
Cl 0.162 0.638 0.767
Cl 0.984 0.735 0.928
Cl 0.938 0.314 0.737
Cl 0.757 0.412 0.898
Cl 0.162 0.014 0.739
Cl 0.755 0.033 0.927
Cl 0.350 0.532 0.920
Cl 0.550 0.084 0.757
Cl 0.369 0.959 0.909
Cl 0.568 0.513 0.748
Cl 0.875 0.803 0.411
Cl 0.203 0.153 0.587
Cl 0.243 0.588 0.436
Cl 0.062 0.686 0.596
Cl 0.016 0.265 0.405
Cl 0.838 0.363 0.567
Cl 0.245 0.967 0.406
Cl 0.838 0.987 0.594
Cl 0.432 0.488 0.585
Cl 0.631 0.042 0.424
Cl 0.451 0.917 0.576
Cl 0.649 0.467 0.413
Cl 0.721 0.894 0.078
Cl 0.278 0.106 0.256
Cl 0.080 0.687 0.098
Cl 0.159 0.638 0.267
Cl 0.840 0.362 0.067
Cl 0.919 0.313 0.235
Cl 0.078 0.066 0.077
Cl 0.922 0.934 0.256
Cl 0.512 0.439 0.250
Cl 0.467 0.119 0.090
Cl 0.533 0.881 0.243
Cl 0.487 0.560 0.083
Pd has 4 S/Cl at 2.20–2.37 Å; S–Cl contacts of 2.01–2.05 Å.

The relaxation of S10 on the coarser k-mesh, printed by the script:
step   energy/eV  volume/Å³  force/(eV/Å)  pressure/GPa  cycles
   1  -535.89298   1326.749        0.4359         0.946       8
   2  -535.85902   1353.445        0.4338         0.654      13
   3  -536.04465   1318.648        0.0382         0.128      15

VASP's OSZICAR for S10, on the final 3×3×2 k-mesh:
       N       E                     dE             d eps       ncg     rms          rms(c)
DAV:   1    -0.536031407517E+03   -0.53603E+03   -0.10883E+01  6975   0.101E+01    0.504E+00
DAV:   2    -0.536039308634E+03   -0.79011E-02   -0.63713E-01 10785   0.322E+00    0.354E+00
DAV:   3    -0.536046013709E+03   -0.67051E-02   -0.11222E-01 10020   0.168E+00    0.111E+00
DAV:   4    -0.536047361233E+03   -0.13475E-02   -0.15712E-02 10275   0.975E-01    0.339E-01
DAV:   5    -0.536047228954E+03    0.13228E-03   -0.25658E-03  9840   0.321E-01    0.188E-01
DAV:   6    -0.536047306680E+03   -0.77727E-04   -0.77814E-04  9915   0.866E-02    0.866E-02
DAV:   7    -0.536047296116E+03    0.10564E-04   -0.93726E-05  7545   0.625E-02
   1 F= -.53604730E+03 E0= -.53604730E+03  d E =-.139149E-20

S12, as DFT relaxed it:
P1; a 7.835, b 8.785, c 14.557, α 77.0, β 84.1, γ 64.5
Pd 0.628 0.307 0.318
Pd 0.382 0.701 0.185
Pd 0.519 0.995 0.999
Pd 0.509 0.004 0.251
Pd 0.673 0.283 0.814
Pd 0.347 0.689 0.672
Pd 0.514 0.000 0.504
Pd 0.508 0.982 0.755
S 0.114 0.688 0.164
S 0.902 0.316 0.329
S 0.127 0.717 0.578
S 0.941 0.294 0.841
Cl 0.922 0.384 0.450
Cl 0.276 0.678 0.340
Cl 0.077 0.059 0.353
Cl 0.939 0.944 0.137
Cl 0.317 0.098 0.120
Cl 0.712 0.914 0.378
Cl 0.726 0.326 0.163
Cl 0.121 0.619 0.040
Cl 0.652 0.724 0.227
Cl 0.538 0.262 0.477
Cl 0.358 0.282 0.278
Cl 0.470 0.747 0.027
Cl 0.922 0.381 0.960
Cl 0.177 0.657 0.807
Cl 0.106 0.038 0.880
Cl 0.922 0.945 0.600
Cl 0.307 0.078 0.627
Cl 0.719 0.892 0.877
Cl 0.788 0.309 0.662
Cl 0.006 0.552 0.626
Cl 0.583 0.694 0.760
Cl 0.570 0.243 0.970
Cl 0.411 0.266 0.761
Cl 0.511 0.732 0.531
Pd has 4 S/Cl at 2.21–2.38 Å; S–Cl contacts of 2.02–2.05 Å.

The relaxation of S12 on the coarser k-mesh, printed by the script:
step   energy/eV  volume/Å³  force/(eV/Å)  pressure/GPa  cycles
   1  -357.57365    880.828        0.3951         0.976       9
   2   -357.5591    898.559        0.3972         0.715      13
   3  -357.65249     878.38        0.0533         0.071      15
   4  -357.65485    881.384        0.0239         0.087      12

VASP's OSZICAR for S12, on the final 4×3×2 k-mesh:
       N       E                     dE             d eps       ncg     rms          rms(c)
DAV:   1    -0.357635324871E+03   -0.35764E+03   -0.71630E+00  5880   0.101E+01    0.410E+00
DAV:   2    -0.357657774905E+03   -0.22450E-01   -0.56251E-01 10240   0.404E+00    0.298E+00
DAV:   3    -0.357659256257E+03   -0.14814E-02   -0.60115E-02  9084   0.190E+00    0.153E+00
DAV:   4    -0.357661309556E+03   -0.20533E-02   -0.19781E-02  9248   0.109E+00    0.312E-01
DAV:   5    -0.357661348533E+03   -0.38978E-04   -0.29238E-03  9054   0.366E-01    0.141E-01
DAV:   6    -0.357661325141E+03    0.23392E-04   -0.51884E-04  9496   0.142E-01    0.695E-02
DAV:   7    -0.357661334937E+03   -0.97959E-05   -0.99805E-05  7730   0.557E-02
   1 F= -.35766133E+03 E0= -.35766133E+03  d E =-.315462E-33

S13, as DFT relaxed it:
P1; a 7.367, b 7.810, c 16.063, α 80.6, β 80.3, γ 84.7
Pd 0.136 0.834 0.647
Pd 0.845 0.648 0.851
Pd 0.514 0.905 0.003
Pd 0.020 0.889 0.002
Pd 0.159 0.132 0.148
Pd 0.835 0.381 0.352
Pd 0.486 0.611 0.497
Pd 0.986 0.610 0.494
S 0.672 0.427 0.862
S 0.174 0.108 0.653
S 0.800 0.102 0.352
S 0.203 0.411 0.145
Cl 0.410 0.135 0.696
Cl 0.120 0.488 0.830
Cl 0.232 0.199 0.526
Cl 0.740 0.282 0.971
Cl 0.732 0.445 0.546
Cl 0.263 0.069 0.957
Cl 0.829 0.931 0.668
Cl 0.760 0.269 0.774
Cl 0.001 0.896 0.860
Cl 0.447 0.742 0.619
Cl 0.054 0.557 0.631
Cl 0.560 0.810 0.872
Cl 0.460 0.450 0.163
Cl 0.142 0.280 0.335
Cl 0.221 0.491 0.016
Cl 0.787 0.017 0.481
Cl 0.762 0.730 0.047
Cl 0.239 0.775 0.446
Cl 0.858 0.246 0.160
Cl 0.543 0.060 0.335
Cl 0.920 0.662 0.355
Cl 0.464 0.016 0.131
Cl 0.057 0.858 0.145
Cl 0.526 0.478 0.376
Pd has 4 S/Cl at 2.20–2.38 Å; S–Cl contacts of 2.02–2.06 Å.

The relaxation of S13 on the coarser k-mesh, printed by the script:
step   energy/eV  volume/Å³  force/(eV/Å)  pressure/GPa  cycles
   1  -357.54121    896.706        0.3821          0.96       9
   2  -357.53268    914.755        0.3793         0.703      13
   3  -357.61586    896.664        0.0325         0.051      12

VASP's OSZICAR for S13, on the final 3×3×2 k-mesh:
       N       E                     dE             d eps       ncg     rms          rms(c)
DAV:   1    -0.357613376817E+03   -0.35761E+03   -0.73885E+00  4476   0.102E+01    0.419E+00
DAV:   2    -0.357614576215E+03   -0.11994E-02   -0.45900E-01  7304   0.410E+00    0.289E+00
DAV:   3    -0.357619332484E+03   -0.47563E-02   -0.78877E-02  6630   0.231E+00    0.124E+00
DAV:   4    -0.357621103249E+03   -0.17708E-02   -0.16677E-02  6696   0.119E+00    0.309E-01
DAV:   5    -0.357621132820E+03   -0.29571E-04   -0.30851E-03  6492   0.391E-01    0.159E-01
DAV:   6    -0.357621156229E+03   -0.23410E-04   -0.61142E-04  6824   0.118E-01    0.733E-02
DAV:   7    -0.357621158755E+03   -0.25257E-05   -0.94562E-05  5674   0.634E-02
   1 F= -.35762116E+03 E0= -.35762116E+03  d E =-.250362E-49

S14, as DFT relaxed it:
P-1; a 7.783, b 8.794, c 14.290, α 77.4, β 83.7, γ 65.5
Pd 2i 0.660 0.816 0.832
Pd 2i 0.342 0.215 0.689
Pd 1h 0.500 0.500 0.500
Pd 2i 0.506 0.522 0.747
Pd 1e 0.500 0.500 0.000
S 2i 0.077 0.201 0.658
S 2i 0.887 0.782 0.924
Cl 2i 0.993 0.960 0.881
Cl 2i 0.220 0.192 0.843
Cl 2i 0.100 0.569 0.888
Cl 2i 0.912 0.455 0.624
Cl 2i 0.296 0.603 0.624
Cl 2i 0.711 0.434 0.873
Cl 2i 0.831 0.849 0.695
Cl 2i 0.102 0.126 0.532
Cl 2i 0.603 0.238 0.743
Cl 2i 0.487 0.774 0.975
Cl 2i 0.424 0.809 0.743
Cl 2i 0.455 0.249 0.531
Pd has 4 S/Cl at 2.20–2.38 Å; S–Cl contacts of 2.01–2.04 Å.

The relaxation of S14 on the coarser k-mesh, printed by the script:
step   energy/eV  volume/Å³  force/(eV/Å)  pressure/GPa  cycles
   1  -357.59171    867.782        0.3391          0.99       8
   2  -357.57689    885.251         0.344         0.705      13
   3  -357.67185    863.856        0.0341         0.127      15
   4  -357.67575    868.229        0.0201         0.101      11

VASP's OSZICAR for S14, on the final 4×3×2 k-mesh:
       N       E                     dE             d eps       ncg     rms          rms(c)
DAV:   1    -0.357661679091E+03   -0.35766E+03   -0.71278E+00  5900   0.102E+01    0.410E+00
DAV:   2    -0.357684840161E+03   -0.23161E-01   -0.56753E-01 10208   0.408E+00    0.298E+00
DAV:   3    -0.357685932587E+03   -0.10924E-02   -0.57150E-02  9144   0.191E+00    0.160E+00
DAV:   4    -0.357688107772E+03   -0.21752E-02   -0.19848E-02  9320   0.105E+00    0.309E-01
DAV:   5    -0.357688151623E+03   -0.43851E-04   -0.30405E-03  9080   0.385E-01    0.141E-01
DAV:   6    -0.357688135197E+03    0.16426E-04   -0.51848E-04  9512   0.124E-01    0.708E-02
DAV:   7    -0.357688140257E+03   -0.50594E-05   -0.83111E-05  7202   0.505E-02
   1 F= -.35768814E+03 E0= -.35768814E+03  d E =-.162631E-11

S17, as DFT relaxed it:
P-1; a 8.196, b 8.765, c 12.676, α 76.7, β 88.0, γ 81.9
Pd 2i 0.568 0.041 0.751
Pd 2i 0.935 0.210 0.755
Pd 1d 0.500 0.000 0.000
Pd 2i 0.820 0.142 0.259
Pd 1f 0.500 0.000 0.500
S 2i 0.107 0.670 0.109
S 2i 0.220 0.735 0.607
Cl 2i 0.656 0.320 0.134
Cl 2i 0.286 0.104 0.098
Cl 2i 0.488 0.220 0.858
Cl 2i 0.285 0.483 0.140
Cl 2i 0.120 0.017 0.869
Cl 2i 0.902 0.561 0.113
Cl 2i 0.766 0.388 0.633
Cl 2i 0.408 0.181 0.604
Cl 2i 0.354 0.146 0.350
Cl 2i 0.410 0.559 0.634
Cl 2i 0.999 0.946 0.375
Cl 2i 0.024 0.612 0.615
Pd has 4 S/Cl at 2.20–2.37 Å; S–Cl contacts of 2.01–2.05 Å.

The relaxation of S17 on the coarser k-mesh, printed by the script:
step   energy/eV  volume/Å³  force/(eV/Å)  pressure/GPa  cycles
   1  -357.24562    884.974        0.4376         0.938       9
   2  -357.22097    902.779        0.4335         0.654      13
   3  -357.34743    877.521         0.036         0.139      14

VASP's OSZICAR for S17, on the final 3×3×2 k-mesh:
       N       E                     dE             d eps       ncg     rms          rms(c)
DAV:   1    -0.357325369779E+03   -0.35733E+03   -0.71166E+00  4508   0.103E+01    0.412E+00
DAV:   2    -0.357340809669E+03   -0.15440E-01   -0.46333E-01  7184   0.316E+00    0.289E+00
DAV:   3    -0.357344175623E+03   -0.33660E-02   -0.44674E-02  6672   0.119E+00    0.131E+00
DAV:   4    -0.357345628564E+03   -0.14529E-02   -0.14670E-02  6944   0.876E-01    0.272E-01
DAV:   5    -0.357345442778E+03    0.18579E-03   -0.21171E-03  6300   0.369E-01    0.132E-01
DAV:   6    -0.357345446722E+03   -0.39440E-05   -0.43488E-04  6800   0.108E-01    0.667E-02
DAV:   7    -0.357345463512E+03   -0.16791E-04   -0.73976E-05  5148   0.587E-02    0.284E-02
DAV:   8    -0.357345461318E+03    0.21947E-05   -0.21702E-05  3088   0.234E-02
   1 F= -.35734546E+03 E0= -.35734546E+03  d E =-.230601E-20

S21, as DFT relaxed it:
P1; a 6.690, b 8.205, c 8.455, α 84.1, β 77.5, γ 88.0
Pd 0.754 0.499 0.500
Pd 0.018 0.868 0.671
Pd 0.988 0.130 0.330
Pd 0.253 0.501 0.500
S 0.284 0.799 0.778
S 0.722 0.199 0.223
Cl 0.772 0.395 0.057
Cl 0.726 0.012 0.080
Cl 0.249 0.020 0.462
Cl 0.756 0.979 0.540
Cl 0.280 0.986 0.921
Cl 0.233 0.603 0.944
Cl 0.471 0.354 0.642
Cl 0.233 0.267 0.137
Cl 0.536 0.646 0.358
Cl 0.037 0.641 0.351
Cl 0.970 0.360 0.648
Cl 0.772 0.731 0.864
Pd has 4 S/Cl at 2.20–2.37 Å; S–Cl contacts of 2.01–2.04 Å.

The relaxation of S21 on the coarser k-mesh, printed by the script:
step   energy/eV  volume/Å³  force/(eV/Å)  pressure/GPa  cycles
   1  -178.58675    451.894        0.4368         0.942       9
   2  -178.57648    460.982        0.4335         0.651      12
   3  -178.64164    449.578        0.0489         0.142      14
   4    -178.643    450.758        0.0149         0.096      11

VASP's OSZICAR for S21, on the final 4×3×3 k-mesh:
       N       E                     dE             d eps       ncg     rms          rms(c)
DAV:   1    -0.178635287351E+03   -0.17864E+03   -0.35412E+00  4592   0.103E+01    0.296E+00
DAV:   2    -0.178641186636E+03   -0.58993E-02   -0.21750E-01  7032   0.322E+00    0.201E+00
DAV:   3    -0.178643348623E+03   -0.21620E-02   -0.20463E-02  6816   0.108E+00    0.885E-01
DAV:   4    -0.178643984773E+03   -0.63615E-03   -0.76165E-03  7160   0.801E-01    0.167E-01
DAV:   5    -0.178643902158E+03    0.82615E-04   -0.91560E-04  6328   0.313E-01    0.880E-02
DAV:   6    -0.178643912725E+03   -0.10566E-04   -0.22309E-04  6552   0.893E-02    0.365E-02
DAV:   7    -0.178643916044E+03   -0.33192E-05   -0.19876E-05  4108   0.535E-02
   1 F= -.17864392E+03 E0= -.17864392E+03  d E =-.267995E-13

S22, as DFT relaxed it:
P1; a 6.674, b 8.242, c 8.464, α 83.3, β 86.8, γ 77.5
Pd 0.222 0.492 0.537
Pd 0.973 0.366 0.135
Pd 0.008 0.710 0.872
Pd 0.721 0.492 0.538
S 0.710 0.247 0.195
S 0.281 0.808 0.787
Cl 0.236 0.965 0.585
Cl 0.282 0.964 0.956
Cl 0.740 0.594 0.006
Cl 0.234 0.510 0.037
Cl 0.732 0.098 0.016
Cl 0.758 0.080 0.390
Cl 0.501 0.339 0.675
Cl 0.769 0.902 0.729
Cl 0.451 0.614 0.375
Cl 0.940 0.648 0.403
Cl 0.994 0.362 0.695
Cl 0.220 0.160 0.254
Pd has 4 S/Cl at 2.20–2.38 Å; S–Cl contacts of 2.01–2.04 Å.

The relaxation of S22 on the coarser k-mesh, printed by the script:
step   energy/eV  volume/Å³  force/(eV/Å)  pressure/GPa  cycles
   1  -178.58114    451.708        0.4329         0.938       9
   2  -178.57113    460.791         0.428         0.659      12
   3  -178.63154    449.685        0.0656         0.096      14
   4  -178.63388    451.223        0.0327         0.079      12
   5  -178.63537     451.21        0.0118         0.091      12

VASP's OSZICAR for S22, on the final 4×3×3 k-mesh:
       N       E                     dE             d eps       ncg     rms          rms(c)
DAV:   1    -0.178624389592E+03   -0.17862E+03   -0.35361E+00  4352   0.101E+01    0.292E+00
DAV:   2    -0.178634282540E+03   -0.98929E-02   -0.25076E-01  7152   0.314E+00    0.204E+00
DAV:   3    -0.178635929627E+03   -0.16471E-02   -0.21214E-02  6552   0.125E+00    0.934E-01
DAV:   4    -0.178636497660E+03   -0.56803E-03   -0.90852E-03  6792   0.932E-01    0.185E-01
DAV:   5    -0.178636423420E+03    0.74240E-04   -0.11138E-03  6272   0.342E-01    0.946E-02
DAV:   6    -0.178636424285E+03   -0.86475E-06   -0.21963E-04  6704   0.107E-01    0.444E-02
DAV:   7    -0.178636433581E+03   -0.92958E-05   -0.30879E-05  5032   0.455E-02    0.171E-02
DAV:   8    -0.178636433489E+03    0.91699E-07   -0.12127E-05  3160   0.220E-02
   1 F= -.17863643E+03 E0= -.17863643E+03  d E =-.173230E-17

PdS2Cl8, as DFT relaxed it:
P21/c; a 6.232, b 7.015, c 12.292, α 90.0, β 99.7, γ 90.0
Pd 2d 0.500 0.500 0.000
S 4e 0.805 0.211 0.521
Cl 4e 0.337 0.395 0.146
Cl 4e 0.721 0.073 0.915
Cl 4e 0.189 0.663 0.333
Cl 4e 0.244 0.168 0.377
Pd has 6 S/Cl at 2.32–2.39 Å; S–Cl contacts of 2.00–2.01 Å.

The relaxation of PdS2Cl8 on the coarser k-mesh, printed by the script:
step   energy/eV  volume/Å³  force/(eV/Å)  pressure/GPa  cycles
   1  -175.10321     591.48        0.2352        -1.178      10
   2  -175.17769    579.729        0.2349        -1.071      11
   3  -175.31668    556.418        0.1635        -0.706      13
   4  -175.38265    536.388         0.084        -0.169      13
   5  -175.38966    529.651        0.0183         0.125      11

VASP's OSZICAR for PdS2Cl8, on the final 4×4×2 k-mesh:
       N       E                     dE             d eps       ncg     rms          rms(c)
DAV:   1    -0.175440801571E+03   -0.17544E+03   -0.41466E+00  4392   0.894E+00    0.321E+00
DAV:   2    -0.175416956573E+03    0.23845E-01   -0.27128E-01  7152   0.401E+00    0.227E+00
DAV:   3    -0.175415406868E+03    0.15497E-02   -0.58426E-02  6592   0.222E+00    0.103E+00
DAV:   4    -0.175414258797E+03    0.11481E-02   -0.21793E-02  6904   0.172E+00    0.251E-01
DAV:   5    -0.175413351054E+03    0.90774E-03   -0.35714E-03  6520   0.555E-01    0.143E-01
DAV:   6    -0.175413402276E+03   -0.51222E-04   -0.91815E-04  6840   0.135E-01    0.653E-02
DAV:   7    -0.175413397719E+03    0.45569E-05   -0.10122E-04  6760   0.106E-01    0.425E-02
DAV:   8    -0.175413397820E+03   -0.10083E-06   -0.24321E-05  4192   0.431E-02
   1 F= -.17541340E+03 E0= -.17541340E+03  d E =-.508598E-12

PdSCl, as DFT relaxed it:
P-1; a 3.361, b 6.397, c 6.583, α 66.9, β 89.9, γ 74.9
Pd 2i 0.075 0.852 0.769
S 2i 0.465 0.071 0.826
Cl 2i 0.305 0.390 0.291
Pd has 4 S/Cl at 2.28–2.39 Å; S–S contacts of 2.10 Å.

The relaxation of PdSCl on the coarser k-mesh, printed by the script:
step  energy/eV  volume/Å³  force/(eV/Å)  pressure/GPa  cycles
   1  -72.44263    141.709        0.1646        -1.361       9
   2   -72.4685    138.888         0.168        -1.244      13
   3   -72.5145     134.31        0.1524        -1.006      11
   4  -72.55536    129.611        0.1308        -0.642      12
   5   -72.5772    125.012        0.0852        -0.016      12
   6  -72.57828    124.985        0.0335          0.07      11
   7  -72.57931    125.198        0.0258         0.003      11
   8  -72.57956    124.904        0.0097         0.099      10

VASP's OSZICAR for PdSCl, on the final 7×4×4 k-mesh:
       N       E                     dE             d eps       ncg     rms          rms(c)
DAV:   1    -0.725735395975E+02   -0.72574E+02   -0.13177E+00  6332   0.999E+00    0.188E+00
DAV:   2    -0.725750723929E+02   -0.15328E-02   -0.60655E-02  8648   0.251E+00    0.120E+00
DAV:   3    -0.725757114833E+02   -0.63909E-03   -0.66625E-03  8168   0.715E-01    0.403E-01
DAV:   4    -0.725758972531E+02   -0.18577E-03   -0.79271E-04  8656   0.254E-01    0.604E-02
DAV:   5    -0.725758978663E+02   -0.61316E-06   -0.96994E-05  7620   0.894E-02    0.280E-02
DAV:   6    -0.725759026272E+02   -0.47609E-05   -0.21702E-05  7904   0.547E-02    0.149E-02
DAV:   7    -0.725759035281E+02   -0.90094E-06   -0.26957E-06  4916   0.200E-02
   1 F= -.72575904E+02 E0= -.72575904E+02  d E =-.765965E-16

PdCl3, as DFT relaxed it:
P-1; a 6.458, b 7.660, c 15.148, α 92.6, β 95.9, γ 90.0
Pd 2i 0.669 0.766 0.675
Pd 2i 0.331 0.734 0.325
Pd 2i 0.832 0.484 0.326
Pd 2i 0.829 0.984 0.326
Cl 2i 0.218 0.560 0.078
Cl 2i 0.680 0.939 0.922
Cl 2i 0.812 0.856 0.037
Cl 2i 0.440 0.647 0.764
Cl 2i 0.605 0.620 0.415
Cl 2i 0.057 0.348 0.235
Cl 2i 0.895 0.385 0.584
Cl 2i 0.399 0.881 0.584
Cl 2i 0.706 0.356 0.037
Cl 2i 0.443 0.149 0.765
Cl 2i 0.055 0.850 0.236
Cl 2i 0.898 0.884 0.585
Pd has 4 Cl at 2.31–2.32 Å; Cl–Cl contacts of 1.99 Å.

The relaxation of PdCl3 on the coarser k-mesh, printed by the script:
step   energy/eV  volume/Å³  force/(eV/Å)  pressure/GPa  cycles
   1  -324.12225    751.454        0.2041         0.814      11
   2  -324.12616    736.503        0.2107         1.167      13
   3  -324.18007    741.602        0.0671         0.101      13
   4  -324.17878    745.262        0.0544          0.04      13
   5  -324.18283    744.658         0.015         0.108      13

VASP's OSZICAR for PdCl3, on the final 4×3×2 k-mesh:
       N       E                     dE             d eps       ncg     rms          rms(c)
DAV:   1    -0.324729137232E+03   -0.32473E+03   -0.67779E+00  8400   0.161E+01    0.413E+00
DAV:   2    -0.324247473895E+03    0.48166E+00   -0.27859E+00  8106   0.932E+00    0.308E+00
DAV:   3    -0.324226212673E+03    0.21261E-01   -0.47735E-01  8344   0.317E+00    0.224E+00
DAV:   4    -0.324210084280E+03    0.16128E-01   -0.82860E-02  9432   0.147E+00    0.111E+00
DAV:   5    -0.324202502540E+03    0.75817E-02   -0.31710E-02  9184   0.102E+00    0.245E-01
DAV:   6    -0.324203189345E+03   -0.68681E-03   -0.18958E-02  8216   0.564E-01    0.296E-01
DAV:   7    -0.324203072956E+03    0.11639E-03   -0.15548E-03  7840   0.186E-01    0.249E-01
DAV:   8    -0.324202704778E+03    0.36818E-03   -0.45157E-04  6848   0.733E-02    0.139E-01
DAV:   9    -0.324202492926E+03    0.21185E-03   -0.70904E-04  6800   0.898E-02    0.723E-02
DAV:  10    -0.324202484385E+03    0.85414E-05   -0.10339E-04  7280   0.386E-02    0.524E-02
DAV:  11    -0.324202479105E+03    0.52800E-05   -0.20668E-05  4280   0.305E-02
   1 F= -.32420248E+03 E0= -.32420248E+03  d E =-.804921E-47

PdCl4, as DFT relaxed it:
Pbca; a 6.015, b 11.197, c 13.516, α 90.0, β 90.0, γ 90.0
Pd 8c 0.094 0.666 0.186
Cl 8c 0.724 0.452 0.684
Cl 8c 0.250 0.453 0.569
Cl 8c 0.084 0.283 0.190
Cl 8c 0.558 0.214 0.568
Pd has 6 Cl at 2.28–2.46 Å.

The relaxation of PdCl4 on the coarser k-mesh, printed by the script:
step   energy/eV  volume/Å³  force/(eV/Å)  pressure/GPa  cycles
   1  -374.10736    984.451        0.0868        -0.844       9
   2  -374.21305    965.973        0.0871        -0.644      13
   3   -374.3153    947.134        0.0661        -0.417      12
   4  -374.40704    922.267        0.0247        -0.069      12
   5  -374.41859    910.297        0.0209         0.118      15

VASP's OSZICAR for PdCl4, on the final 4×2×2 k-mesh:
       N       E                     dE             d eps       ncg     rms          rms(c)
DAV:   1    -0.374369141861E+03   -0.37437E+03   -0.88043E+00  7164   0.116E+01    0.484E+00
DAV:   2    -0.374360296593E+03    0.88453E-02   -0.25892E-01  8960   0.374E+00    0.287E+00
DAV:   3    -0.374374439287E+03   -0.14143E-01   -0.10202E-01  9160   0.237E+00    0.101E+00
DAV:   4    -0.374367810884E+03    0.66284E-02   -0.18835E-02  8040   0.169E+00    0.308E-01
DAV:   5    -0.374367645754E+03    0.16513E-03   -0.42974E-03  8452   0.411E-01    0.207E-01
DAV:   6    -0.374367680322E+03   -0.34568E-04   -0.75013E-04  8192   0.101E-01    0.154E-01
DAV:   7    -0.374367687066E+03   -0.67449E-05   -0.21246E-04  7840   0.116E-01    0.521E-02
DAV:   8    -0.374367676863E+03    0.10204E-04   -0.17518E-05  3840   0.529E-02
   1 F= -.37436768E+03 E0= -.37436768E+03  d E =-.102119E-11

SCl, as DFT relaxed it:
Fdd2; a 17.053, b 21.245, c 4.661, α 90.0, β 90.0, γ 90.0
S 16b 0.679 0.933 0.994
S 16b 0.769 0.907 0.209
Cl 16b 0.616 0.999 0.243
Cl 16b 0.733 0.834 0.486
S–S contacts of 1.92 Å; S–Cl contacts of 2.10 Å.

The relaxation of SCl on the coarser k-mesh, printed by the script:
step   energy/eV  volume/Å³  force/(eV/Å)  pressure/GPa  cycles
   1  -112.50338    475.196        0.0711        -0.713       8
   2  -112.54498    465.755        0.0706        -0.618       9
   3  -112.62907    444.126        0.0471        -0.327      11
   4  -112.66344    425.811        0.0406         0.044       9
   5  -112.66472    422.154        0.0154         0.085      10

VASP's OSZICAR for SCl, on the final 5×3×2 k-mesh:
       N       E                     dE             d eps       ncg     rms          rms(c)
DAV:   1    -0.112680996747E+03   -0.11268E+03   -0.27257E+00  2418   0.751E+00    0.292E+00
DAV:   2    -0.112666322258E+03    0.14674E-01   -0.83289E-02  2832   0.114E+00    0.178E+00
DAV:   3    -0.112664660392E+03    0.16619E-02   -0.31883E-02  2802   0.610E-01    0.307E-01
DAV:   4    -0.112664677387E+03   -0.16995E-04   -0.31887E-03  2864   0.224E-01    0.103E-01
DAV:   5    -0.112664665529E+03    0.11858E-04   -0.52867E-04  3002   0.775E-02    0.596E-02
DAV:   6    -0.112664675086E+03   -0.95568E-05   -0.64777E-05  2944   0.350E-02    0.184E-02
DAV:   7    -0.112664680607E+03   -0.55213E-05   -0.15020E-05  2416   0.162E-02    0.657E-03
DAV:   8    -0.112664679549E+03    0.10585E-05   -0.23320E-06  1648   0.630E-03
   1 F= -.11266468E+03 E0= -.11266468E+03  d E =-.789811E-18

SCl2, as DFT relaxed it:
P212121; a 3.929, b 9.082, c 16.855, α 90.0, β 90.0, γ 90.0
S 4a 0.234 0.302 0.310
S 4a 0.634 0.291 0.144
Cl 4a 0.022 0.296 0.421
Cl 4a 0.059 0.497 0.267
Cl 4a 0.481 0.480 0.091
Cl 4a 0.433 0.135 0.073
S–Cl contacts of 2.01–2.05 Å.

The relaxation of SCl2 on the coarser k-mesh, printed by the script:
step   energy/eV  volume/Å³  force/(eV/Å)  pressure/GPa  cycles
   1   -159.2662    775.582        0.1954        -0.806       8
   2  -159.34863    760.172        0.1938        -0.778       9
   3  -159.50713    731.886        0.1824        -0.725      10
   4  -159.63843    708.017        0.1723        -0.656      10
   5  -159.73485    690.207        0.1676        -0.597      10
   6  -159.80365    677.334        0.1636        -0.554      10
   7   -159.8574    667.613         0.161        -0.527      10
   8  -159.90467      659.1        0.1581        -0.506       9
   9  -159.94782    651.331        0.1623        -0.485       9
  10  -159.98991    643.786        0.1779        -0.475       9
  11  -160.03024    636.352        0.1844        -0.434       9
  12  -160.06987    628.992        0.2018         -0.43       9
  13  -160.10749    621.118        0.1917        -0.327       9
  14   -160.1424    613.369        0.2011        -0.312      10
  15  -160.17507     604.25        0.1575        -0.089      10
  16  -160.18027    594.601        0.2608        -0.017      11
  17  -160.18412    595.924        0.2183         0.288      11
  18  -160.19381    601.489        0.1122         0.061      10
  19  -160.19798    600.903        0.0832         0.113      10
  20  -160.20386    599.523        0.1231         0.061      10
  21  -160.20476    601.112        0.0402         0.143      11
  22  -160.20676    601.439        0.0227         0.103      11

VASP's OSZICAR for SCl2, on the final 6×3×2 k-mesh:
       N       E                     dE             d eps       ncg     rms          rms(c)
DAV:   1    -0.160210856724E+03   -0.16021E+03   -0.42326E+00  3652   0.806E+00    0.361E+00
DAV:   2    -0.160187326165E+03    0.23531E-01   -0.13816E-01  3984   0.123E+00    0.212E+00
DAV:   3    -0.160185773277E+03    0.15529E-02   -0.50432E-02  4092   0.658E-01    0.423E-01
DAV:   4    -0.160185809552E+03   -0.36275E-04   -0.60148E-03  4200   0.259E-01    0.135E-01
DAV:   5    -0.160185782247E+03    0.27305E-04   -0.83906E-04  3964   0.858E-02    0.966E-02
DAV:   6    -0.160185791435E+03   -0.91878E-05   -0.19843E-04  4224   0.438E-02    0.335E-02
DAV:   7    -0.160185798067E+03   -0.66324E-05   -0.23081E-05  3320   0.170E-02
   1 F= -.16018580E+03 E0= -.16018580E+03  d E =-.252527E-16

SCl4, as DFT relaxed it:
C2/c; a 15.999, b 9.499, c 14.641, α 90.0, β 117.2, γ 90.0
S 8f 0.642 0.527 0.318
S 8f 0.003 0.731 0.393
Cl 8f 0.738 0.524 0.474
Cl 8f 0.737 0.511 0.259
Cl 8f 0.628 0.749 0.307
Cl 8f 0.133 0.747 0.316
Cl 8f 0.500 0.513 0.372
Cl 8f 0.002 0.513 0.377
Cl 8f 0.895 0.746 0.431
Cl 8f 0.613 0.247 0.536
S–Cl contacts of 2.04–2.11 Å.

The relaxation of SCl4 on the coarser k-mesh, printed by the script:
step   energy/eV  volume/Å³  force/(eV/Å)  pressure/GPa  cycles
   1  -258.68229    1169.68        0.1414        -0.805       8
   2  -258.81041   1146.442        0.1426        -0.754      10
   3  -259.01904   1107.383        0.1426        -0.675      10
   4  -259.20623   1068.727        0.1333        -0.531      10
   5  -259.34972   1031.701        0.1079        -0.313      10
   6  -259.42099    995.692        0.0491         0.014      10
   7  -259.42295    989.717        0.0194         0.071      10

VASP's OSZICAR for SCl4, on the final 3×3×2 k-mesh:
       N       E                     dE             d eps       ncg     rms          rms(c)
DAV:   1    -0.259445671356E+03   -0.25945E+03   -0.65350E+00  3824   0.827E+00    0.449E+00
DAV:   2    -0.259412162309E+03    0.33509E-01   -0.18095E-01  4288   0.114E+00    0.261E+00
DAV:   3    -0.259415042958E+03   -0.28806E-02   -0.69068E-02  4256   0.609E-01    0.522E-01
DAV:   4    -0.259415360967E+03   -0.31801E-03   -0.77896E-03  4224   0.244E-01    0.193E-01
DAV:   5    -0.259415370483E+03   -0.95159E-05   -0.96923E-04  4392   0.768E-02    0.140E-01
DAV:   6    -0.259415400587E+03   -0.30104E-04   -0.22412E-04  4296   0.373E-02    0.280E-02
DAV:   7    -0.259415398113E+03    0.24730E-05   -0.16953E-05  2560   0.131E-02
   1 F= -.25941540E+03 E0= -.25941540E+03  d E =-.134519E-20

PdS6Cl2, as DFT relaxed it:
P21/c; a 4.178, b 7.928, c 12.346, α 90.0, β 97.5, γ 90.0
Pd 2b 0.500 0.500 0.500
S 4e 0.359 0.888 0.362
S 4e 0.453 0.626 0.130
S 4e 0.346 0.278 0.005
Cl 4e 0.890 0.477 0.651
Pd has 4 S/Cl at 2.30–2.32 Å; S–S contacts of 2.04–2.12 Å.

The relaxation of PdS6Cl2 on the coarser k-mesh, printed by the script:
step   energy/eV  volume/Å³  force/(eV/Å)  pressure/GPa  cycles
   1  -163.09842    436.847        0.2178        -0.524       9
   2  -163.15158    428.141        0.2195         -0.29      11
   3  -163.20464    421.823        0.1807        -0.205      11
   4  -163.24546    414.651        0.1341        -0.057      11
   5  -163.26916    407.448        0.0552         0.073      11
   6  -163.26708    404.527         0.052         0.195      10
   7  -163.27128    405.519        0.0116         0.095      12

VASP's OSZICAR for PdS6Cl2, on the final 6×3×2 k-mesh:
       N       E                     dE             d eps       ncg     rms          rms(c)
DAV:   1    -0.163635696244E+03   -0.16364E+03   -0.39182E+00  4472   0.182E+01    0.445E+00
DAV:   2    -0.163291330379E+03    0.34437E+00   -0.12219E+00  4664   0.168E+01    0.241E+00
DAV:   3    -0.163288146720E+03    0.31837E-02   -0.21183E-01  4512   0.472E+00    0.160E+00
DAV:   4    -0.163289692873E+03   -0.15462E-02   -0.61670E-02  4768   0.136E+00    0.820E-01
DAV:   5    -0.163288901133E+03    0.79174E-03   -0.77009E-03  5104   0.114E+00    0.155E-01
DAV:   6    -0.163288833194E+03    0.67939E-04   -0.24581E-03  4544   0.360E-01    0.845E-02
DAV:   7    -0.163288833848E+03   -0.65384E-06   -0.31941E-04  4536   0.859E-02    0.272E-02
DAV:   8    -0.163288835823E+03   -0.19747E-05   -0.15565E-05  2424   0.307E-02
   1 F= -.16328884E+03 E0= -.16328884E+03  d E =-.815193E-13

PdSCl2, as DFT relaxed it:
C2; a 15.223, b 3.369, c 14.182, α 90.0, β 104.6, γ 90.0
Pd 4c 0.542 0.920 0.903
Pd 4c 0.582 0.425 0.598
S 4c 0.661 0.925 0.550
S 4c 0.645 0.420 0.943
Cl 4c 0.792 0.919 0.168
Cl 4c 0.718 0.425 0.344
Cl 4c 0.927 0.920 0.863
Cl 4c 0.995 0.425 0.653
Pd has 4 S/Cl at 2.27–2.39 Å; S–Cl contacts of 2.05 Å.

The relaxation of PdSCl2 on the coarser k-mesh, printed by the script:
step   energy/eV  volume/Å³  force/(eV/Å)  pressure/GPa  cycles
   1  -169.78516     349.88        0.3358         1.124       9
   2  -169.77996    356.918        0.3322         0.756      12
   3  -169.82869    350.762        0.0246         0.106      14
   4  -169.82874    352.007        0.0149         0.081      11

VASP's OSZICAR for PdSCl2, on the final 7×3×2 k-mesh:
       N       E                     dE             d eps       ncg     rms          rms(c)
DAV:   1    -0.169879315919E+03   -0.16988E+03   -0.35339E+00  5404   0.104E+01    0.305E+00
DAV:   2    -0.169842153572E+03    0.37162E-01   -0.27556E-01  6648   0.491E+00    0.193E+00
DAV:   3    -0.169840051435E+03    0.21021E-02   -0.66971E-02  6777   0.240E+00    0.932E-01
DAV:   4    -0.169840373049E+03   -0.32161E-03   -0.15360E-02  6632   0.122E+00    0.282E-01
DAV:   5    -0.169840279909E+03    0.93140E-04   -0.22574E-03  7000   0.300E-01    0.120E-01
DAV:   6    -0.169840246589E+03    0.33320E-04   -0.39134E-04  6680   0.145E-01    0.751E-02
DAV:   7    -0.169840251051E+03   -0.44627E-05   -0.14127E-04  7150   0.884E-02    0.237E-02
DAV:   8    -0.169840251887E+03   -0.83611E-06   -0.15144E-05  3616   0.443E-02
   1 F= -.16984025E+03 E0= -.16984025E+03  d E =-.556789E-24

S, as DFT relaxed it:
Fddd (origin choice 1); a 10.340, b 12.677, c 24.395, α 90.0, β 90.0, γ 90.0
S 32h 0.230 0.671 0.824
S 32h 0.581 0.141 0.878
S 32h 0.659 0.091 0.951
S 32h 0.160 0.215 0.505
S–S contacts of 2.05–2.06 Å.

The relaxation of S on the coarser k-mesh, printed by the script:
step   energy/eV  volume/Å³  force/(eV/Å)  pressure/GPa  cycles
   1  -249.81132    952.015        0.0901        -0.701       8
   2  -249.91486    933.099        0.0936        -0.644       9
   3  -250.08157     902.23        0.0889        -0.557      10
   4   -250.2345    870.672        0.0766        -0.419       9
   5  -250.34889     839.83        0.0654        -0.227       9
   6  -250.40521    812.394        0.0422        -0.004       9
   7  -250.41203    799.455        0.0044         0.098       9

VASP's OSZICAR for S, on the final 5×5×3 k-mesh:
       N       E                     dE             d eps       ncg     rms          rms(c)
DAV:   1    -0.250441352223E+03   -0.25044E+03   -0.55588E+00  6654   0.713E+00    0.424E+00
DAV:   2    -0.250413976585E+03    0.27376E-01   -0.17696E-01  7496   0.123E+00    0.279E+00
DAV:   3    -0.250413380790E+03    0.59579E-03   -0.94372E-02  7308   0.709E-01    0.255E-01
DAV:   4    -0.250411879865E+03    0.15009E-02   -0.15267E-02  6736   0.296E-01    0.192E-01
DAV:   5    -0.250411918595E+03   -0.38730E-04   -0.11673E-03  8114   0.810E-02    0.122E-01
DAV:   6    -0.250411918833E+03   -0.23821E-06   -0.12448E-04  7336   0.294E-02    0.391E-02
DAV:   7    -0.250411934062E+03   -0.15229E-04   -0.30890E-05  5664   0.152E-02    0.147E-02
DAV:   8    -0.250411932628E+03    0.14345E-05   -0.47855E-06  3648   0.654E-03
   1 F= -.25041193E+03 E0= -.25041193E+03  d E =-.202308E-12
